# Searches of neighbouring compositions: KRbTlP3O9

DFT here is VASP in r²SCAN+rVV10. “The potential” is a learned interatomic potential.

RbTl3P4O12, as DFT relaxed it:
P1; a 6.252, b 8.437, c 12.856, α 70.9, β 83.0, γ 89.9
Rb 0.720 0.132 0.091
Rb 0.226 0.778 0.588
Tl 0.278 0.377 0.908
Tl 0.773 0.712 0.409
Tl 0.274 0.873 0.913
Tl 0.772 0.212 0.413
Tl 0.731 0.629 0.088
Tl 0.232 0.281 0.589
P 0.327 0.596 0.316
P 0.168 0.912 0.182
P 0.671 0.903 0.685
P 0.824 0.584 0.822
P 0.313 0.089 0.324
P 0.180 0.409 0.182
P 0.686 0.409 0.679
P 0.825 0.088 0.818
O 0.856 0.515 0.717
O 0.650 0.727 0.787
O 0.226 0.622 0.420
O 0.526 0.009 0.327
O 0.955 0.830 0.187
O 0.265 0.045 0.079
O 0.767 0.877 0.580
O 0.471 0.486 0.678
O 0.037 0.662 0.822
O 0.718 0.451 0.922
O 0.142 0.984 0.285
O 0.347 0.772 0.214
O 0.849 0.010 0.718
O 0.655 0.233 0.780
O 0.200 0.117 0.425
O 0.543 0.523 0.310
O 0.963 0.333 0.184
O 0.290 0.534 0.079
O 0.797 0.382 0.577
O 0.456 0.977 0.692
O 0.042 0.164 0.814
O 0.718 0.964 0.922
O 0.153 0.487 0.282
O 0.349 0.263 0.222
Rb has 7 O at 2.85–3.12 Å; Tl has 7 O at 2.78–3.22 Å; P has 4 O at 1.49–1.62 Å.

The relaxation of RbTl3P4O12 on the coarser k-mesh, printed by the script:
step   energy/eV  volume/Å³  force/(eV/Å)  pressure/GPa  cycles
   1  -641.82377    640.773        0.2694         0.618      12
   2   -641.8189    628.039         0.274         1.311      21
   3  -641.85053     635.56        0.0232        -0.085      24

VASP's OSZICAR for RbTl3P4O12, on the final 4×3×2 k-mesh:
       N       E                     dE             d eps       ncg     rms          rms(c)
DAV:   1     0.554694281512E+04    0.55469E+04   -0.13994E+05  5632   0.194E+03
DAV:   2     0.731275927251E+03   -0.48157E+04   -0.44039E+04  6288   0.878E+02
DAV:   3    -0.582868740206E+03   -0.13141E+04   -0.12075E+04  8040   0.489E+02
DAV:   4    -0.759769193767E+03   -0.17690E+03   -0.17407E+03  9456   0.194E+02
DAV:   5    -0.769428903478E+03   -0.96597E+01   -0.95954E+01  9880   0.542E+01
DAV:   6    -0.770206102418E+03   -0.77720E+00   -0.77603E+00 10200   0.133E+01    0.544E+01
DAV:   7    -0.667828448115E+03    0.10238E+03   -0.16071E+01  8224   0.350E+01    0.419E+01
DAV:   8    -0.651797457014E+03    0.16031E+02   -0.14769E+01 10112   0.221E+01    0.344E+01
DAV:   9    -0.641372723228E+03    0.10425E+02   -0.66388E+01 10192   0.379E+01    0.169E+01
DAV:  10    -0.641819757241E+03   -0.44703E+00   -0.55349E+00  9368   0.129E+01    0.139E+01
DAV:  11    -0.641867078179E+03   -0.47321E-01   -0.10799E+00 10168   0.429E+00    0.970E+00
DAV:  12    -0.641625050217E+03    0.24203E+00   -0.19725E+00  9792   0.602E+00    0.742E+00
DAV:  13    -0.641956307627E+03   -0.33126E+00   -0.12601E+00  9032   0.762E+00    0.603E+00
DAV:  14    -0.641918387753E+03    0.37920E-01   -0.20868E-01  8448   0.326E+00    0.480E+00
DAV:  15    -0.641854773458E+03    0.63614E-01   -0.46763E-01  9816   0.409E+00    0.104E+00
DAV:  16    -0.641863112280E+03   -0.83388E-02   -0.97941E-02  8304   0.131E+00    0.153E+00
DAV:  17    -0.641863570157E+03   -0.45788E-03   -0.83269E-03  9968   0.279E-01    0.177E+00
DAV:  18    -0.641861344689E+03    0.22255E-02   -0.65069E-03  9488   0.460E-01    0.948E-01
DAV:  19    -0.641864235924E+03   -0.28912E-02   -0.30929E-02  9816   0.108E+00    0.168E+00
DAV:  20    -0.641865340399E+03   -0.11045E-02   -0.89627E-03  8392   0.413E-01    0.126E+00
DAV:  21    -0.641862166081E+03    0.31743E-02   -0.51817E-03  9200   0.558E-01    0.303E-01
DAV:  22    -0.641861807400E+03    0.35868E-03   -0.48498E-03  8968   0.263E-01    0.121E+00
DAV:  23    -0.641861955926E+03   -0.14853E-03   -0.10678E-03  9416   0.171E-01    0.124E+00
DAV:  24    -0.641861890908E+03    0.65018E-04   -0.26266E-04  8640   0.113E-01    0.530E-01
DAV:  25    -0.641861890003E+03    0.90548E-06   -0.24662E-04  8080   0.112E-01    0.226E-01
DAV:  26    -0.641861903723E+03   -0.13720E-04   -0.89758E-05  6616   0.371E-02    0.128E-01
DAV:  27    -0.641861902863E+03    0.85925E-06   -0.63382E-06  3680   0.170E-02
   1 F= -.64186190E+03 E0= -.64186190E+03  d E =-.837875E-18

RbTlP2O6, as DFT relaxed it:
Pc; a 6.304, b 4.212, c 12.943, α 90.0, β 111.8, γ 90.0
Rb 2a 0.685 0.392 0.913
Tl 2a 0.315 0.919 0.592
P 2a 0.859 0.244 0.680
P 2a 0.141 0.746 0.819
O 2a 0.645 0.397 0.679
O 2a 0.352 0.900 0.817
O 2a 0.864 0.088 0.578
O 2a 0.141 0.589 0.922
O 2a 0.066 0.504 0.217
O 2a 0.932 0.004 0.283
Rb has 7 O at 2.85–3.16 Å; Tl has 7 O at 2.82–3.18 Å; P has 4 O at 1.49–1.62 Å.

The relaxation of RbTlP2O6 on the coarser k-mesh, printed by the script:
step   energy/eV  volume/Å³  force/(eV/Å)  pressure/GPa  cycles
   1  -286.54889    321.521        0.2635         0.674      13
   2  -286.54519    315.131        0.2704         1.363      15
   3  -286.56204    319.203        0.0203         -0.06      16
   4  -286.56247    319.138        0.0065        -0.051      19

VASP's OSZICAR for RbTlP2O6, on the final 6×4×2 k-mesh:
       N       E                     dE             d eps       ncg     rms          rms(c)
DAV:   1    -0.286714880524E+03   -0.28671E+03   -0.48778E+00  7600   0.193E+01    0.247E+01
DAV:   2    -0.286567847528E+03    0.14703E+00   -0.80051E-01  8032   0.708E+00    0.176E+01
DAV:   3    -0.286599571732E+03   -0.31724E-01   -0.57357E-01  8024   0.494E+00    0.185E+01
DAV:   4    -0.286558761117E+03    0.40811E-01   -0.22115E-01  7792   0.366E+00    0.237E+00
DAV:   5    -0.286563217312E+03   -0.44562E-02   -0.47210E-02  8672   0.910E-01    0.569E+00
DAV:   6    -0.286562526531E+03    0.69078E-03   -0.70872E-03  8224   0.524E-01    0.207E-01
DAV:   7    -0.286562667267E+03   -0.14074E-03   -0.18779E-03  8752   0.267E-01    0.102E+00
DAV:   8    -0.286562556342E+03    0.11092E-03   -0.31892E-04  8736   0.159E-01    0.774E-01
DAV:   9    -0.286562536316E+03    0.20026E-04   -0.12312E-04  7816   0.657E-02    0.543E-01
DAV:  10    -0.286562528850E+03    0.74660E-05   -0.18560E-05  4752   0.246E-02    0.289E-01
DAV:  11    -0.286562526295E+03    0.25552E-05   -0.14363E-05  4760   0.200E-02
   1 F= -.28656253E+03 E0= -.28656253E+03  d E =-.207439E-17

KRb3P4O12, as DFT relaxed it:
P-1; a 6.341, b 8.351, c 11.939, α 90.3, β 96.7, γ 90.6
K 2i 0.221 0.927 0.408
Rb 2i 0.273 0.678 0.093
Rb 2i 0.720 0.819 0.910
Rb 2i 0.774 0.577 0.590
P 2i 0.814 0.502 0.184
P 2i 0.683 0.760 0.326
P 2i 0.173 0.996 0.819
P 2i 0.321 0.752 0.673
O 2i 0.037 0.927 0.183
O 2i 0.471 0.684 0.331
O 2i 0.977 0.576 0.820
O 2i 0.529 0.837 0.674
O 2i 0.708 0.580 0.081
O 2i 0.796 0.843 0.426
O 2i 0.273 0.917 0.923
O 2i 0.220 0.673 0.569
O 2i 0.145 0.870 0.714
O 2i 0.357 0.624 0.776
O 2i 0.848 0.628 0.288
O 2i 0.654 0.878 0.218
Rb has 7 O at 2.81–3.18 Å; K has 7 O at 2.76–3.11 Å; P has 4 O at 1.48–1.62 Å.

The relaxation of KRb3P4O12 on the coarser k-mesh, printed by the script:
step   energy/eV  volume/Å³  force/(eV/Å)  pressure/GPa  cycles
   1  -420.17385    630.218        0.2761         0.848      12
   2  -420.15793    617.693        0.2873          1.54      15
   3  -420.19891    627.907        0.0265        -0.074      15

VASP's OSZICAR for KRb3P4O12, on the final 4×3×2 k-mesh:
       N       E                     dE             d eps       ncg     rms          rms(c)
DAV:   1    -0.420271584229E+03   -0.42027E+03   -0.77253E+00  6976   0.135E+01    0.112E+01
DAV:   2    -0.420197037985E+03    0.74546E-01   -0.93542E-01  8248   0.466E+00    0.340E+00
DAV:   3    -0.420199887265E+03   -0.28493E-02   -0.22496E-01  9064   0.175E+00    0.765E+00
DAV:   4    -0.420204524834E+03   -0.46376E-02   -0.44790E-02  9248   0.756E-01    0.783E+00
DAV:   5    -0.420204363789E+03    0.16105E-03   -0.89389E-03  8616   0.546E-01    0.409E+00
DAV:   6    -0.420203042455E+03    0.13213E-02   -0.53382E-03  8080   0.362E-01    0.489E-01
DAV:   7    -0.420202965241E+03    0.77215E-04   -0.15631E-03  8800   0.152E-01    0.302E-01
DAV:   8    -0.420202968439E+03   -0.31987E-05   -0.42582E-04  8160   0.101E-01    0.241E-01
DAV:   9    -0.420202848420E+03    0.12002E-03   -0.30788E-04  7752   0.854E-02    0.125E-01
DAV:  10    -0.420202805220E+03    0.43200E-04   -0.15602E-04  7496   0.717E-02    0.167E-01
DAV:  11    -0.420202814486E+03   -0.92663E-05   -0.30784E-05  4640   0.313E-02
   1 F= -.42020281E+03 E0= -.42020281E+03  d E =-.294562E-16

KPO3, as DFT relaxed it:
P21/c; a 6.146, b 4.108, c 12.423, α 90.0, β 112.1, γ 90.0
K 4e 0.687 0.148 0.908
P 4e 0.147 0.489 0.824
O 4e 0.363 0.652 0.825
O 4e 0.145 0.324 0.930
O 4e 0.929 0.760 0.285
K has 7 O at 2.71–3.01 Å; P has 4 O at 1.48–1.62 Å.

The relaxation of KPO3 on the coarser k-mesh, printed by the script:
step   energy/eV  volume/Å³  force/(eV/Å)  pressure/GPa  cycles
   1  -186.96812    302.163        0.0698        -1.087       9
   2   -187.0006    296.159        0.0704        -0.495      10
   3   -187.0215    290.396        0.0274         0.082      13
   4  -187.02268    290.626        0.0187         0.009      11

VASP's OSZICAR for KPO3, on the final 6×4×2 k-mesh:
       N       E                     dE             d eps       ncg     rms          rms(c)
DAV:   1    -0.187059212539E+03   -0.18706E+03   -0.34171E+00  5854   0.143E+01    0.215E+00
DAV:   2    -0.187023146857E+03    0.36066E-01   -0.34263E-01  7440   0.441E+00    0.202E+00
DAV:   3    -0.187022904583E+03    0.24227E-03   -0.46051E-02  7550   0.118E+00    0.166E+00
DAV:   4    -0.187023175376E+03   -0.27079E-03   -0.80374E-03  7024   0.702E-01    0.382E-01
DAV:   5    -0.187022731887E+03    0.44349E-03   -0.45716E-03  6822   0.417E-01    0.227E-01
DAV:   6    -0.187022757970E+03   -0.26083E-04   -0.11613E-03  6968   0.188E-01    0.130E-01
DAV:   7    -0.187022704174E+03    0.53796E-04   -0.10337E-04  6928   0.969E-02    0.574E-02
DAV:   8    -0.187022695139E+03    0.90349E-05   -0.64992E-05  6896   0.484E-02    0.252E-02
DAV:   9    -0.187022695161E+03   -0.21912E-07   -0.29888E-06  3576   0.185E-02
   1 F= -.18702270E+03 E0= -.18702270E+03  d E =-.124010E-31

The lowest states of the two searches for KRbP2O6, in the potential:
group  atoms  Å³/atom  meV/atom
P-1       20    15.41       0.0
P-1       20    15.41       0.0
Pc        20    15.43       1.3
Pc        20    15.43       1.3
P21       20    16.61       1.6
P21       20    15.45       2.4
P21       20    15.45       2.4
P21       20    16.59       2.8
P21       20    15.40       3.1
P21       20    15.41       3.6
P-1       20    16.66       3.7
Pc        20    16.58       4.5

The lowest of them:
P-1; a 4.157, b 6.303, c 11.841, α 96.6, β 90.5, γ 90.9
K 2i 0.146 0.780 0.591
Rb 2i 0.365 0.279 0.094
P 2i 0.008 0.822 0.185
P 2i 0.512 0.681 0.330
O 2i 0.245 0.350 0.776
O 2i 0.261 0.850 0.289
O 2i 0.841 0.282 0.920
O 2i 0.676 0.792 0.432
O 2i 0.353 0.470 0.334
O 2i 0.144 0.967 0.815
Rb has 7 O at 2.86–3.08 Å; K has 7 O at 2.71–3.12 Å; P has 4 O at 1.48–1.61 Å.

The lowest states of the two searches for KTlP2O6, in the potential:
group  atoms  Å³/atom  meV/atom
P-1       20    15.37       0.0
P-1       20    15.37       0.0
P-1       20    16.45       1.9
P-1       20    16.45       1.9
P21       20    15.36       2.0
P21       20    15.36       2.0
Pc        20    15.41       2.4
Pc        20    15.41       2.4
P21       20    16.51       2.5
P21       20    16.51       2.5
P21       20    15.44       2.7
P21       20    15.45       2.7

The lowest of them:
P-1; a 4.170, b 6.238, c 11.912, α 96.9, β 90.9, γ 91.3
K 2i 0.350 0.220 0.408
Tl 2i 0.845 0.277 0.092
P 2i 0.508 0.820 0.187
P 2i 0.990 0.323 0.670
O 2i 0.252 0.648 0.226
O 2i 0.362 0.035 0.187
O 2i 0.174 0.785 0.433
O 2i 0.343 0.288 0.916
O 2i 0.238 0.151 0.709
O 2i 0.151 0.538 0.670
K has 7 O at 2.72–3.12 Å; Tl has 7 O at 2.82–3.11 Å; P has 4 O at 1.48–1.61 Å.

The lowest states of the two searches for RbTlP2O6, in the potential:
group  atoms  Å³/atom  meV/atom
Pc        20    16.08       0.0
Pc        20    16.07       0.0
P21       20    16.09       0.1
P21       20    16.09       0.1
P-1       20    16.07       0.4
P-1       20    16.07       0.4
P21       20    16.06       0.6
P21       20    16.06       0.6
P21       20    16.06       0.9
P21       20    16.05       0.9
P21       20    16.04       1.5
P21       20    16.04       1.5

The lowest of them:
Pc; a 6.342, b 4.213, c 13.000, α 90.0, β 112.3, γ 90.0
Rb 2a 0.313 0.388 0.089
Tl 2a 0.685 0.915 0.407
P 2a 0.141 0.244 0.320
P 2a 0.859 0.746 0.181
O 2a 0.353 0.394 0.321
O 2a 0.649 0.897 0.182
O 2a 0.137 0.091 0.422
O 2a 0.860 0.592 0.078
O 2a 0.936 0.503 0.782
O 2a 0.066 0.003 0.718
Rb has 7 O at 2.86–3.17 Å; Tl has 7 O at 2.82–3.19 Å; P has 4 O at 1.48–1.61 Å.

The lowest states of the two searches for KTl3P4O12, in the potential:
group  atoms  Å³/atom  meV/atom
P-1       40    15.67       0.0
P-1       40    15.69       0.5
P-1       40    15.71       0.7
P21       40    15.70       0.8
P-1       40    15.69       0.9
P1        40    15.71       1.1
Cc        40    15.68       1.1
P21       40    15.72       1.1
P21       40    15.71       1.2
Cc        40    15.69       1.2
P1        40    15.70       1.3
P1        20    15.72       1.3

The lowest of them:
P-1; a 7.456, b 7.614, c 12.674, α 106.2, β 94.3, γ 112.2
K 2i 0.330 0.114 0.591
Tl 2i 0.838 0.607 0.591
Tl 2i 0.270 0.995 0.910
Tl 2i 0.762 0.485 0.909
P 2i 0.318 0.504 0.811
P 2i 0.077 0.757 0.326
P 2i 0.827 0.999 0.819
P 2i 0.564 0.237 0.325
O 2i 0.085 0.438 0.773
O 2i 0.859 0.817 0.817
O 2i 0.999 0.213 0.569
O 2i 0.614 0.316 0.086
O 2i 0.596 0.435 0.293
O 2i 0.745 0.200 0.323
O 2i 0.596 0.940 0.782
O 2i 0.357 0.327 0.812
O 2i 0.524 0.743 0.574
O 2i 0.100 0.824 0.077
O 2i 0.084 0.939 0.283
O 2i 0.265 0.733 0.322
K has 7 O at 2.72–3.14 Å; Tl has 7 O at 2.82–3.18 Å; P has 4 O at 1.48–1.61 Å.

The lowest states of the two searches for RbTl3P4O12, in the potential:
group  atoms  Å³/atom  meV/atom
P1        40    16.02       0.0
P1        40    16.02       0.0
P1        40    16.02       0.1
P1        40    16.03       0.1
P-1       40    16.03       0.2
P1        40    16.03       0.2
P-1       40    16.03       0.2
P-1       40    16.03       0.2
P21       40    16.04       0.2
P1        40    16.04       0.3
P-4       40    15.81       0.3
P-1       40    16.04       0.4

The lowest of them:
P1; a 6.285, b 8.445, c 12.872, α 70.9, β 83.3, γ 89.9
Rb 0.718 0.134 0.091
Rb 0.224 0.775 0.589
Tl 0.280 0.376 0.907
Tl 0.775 0.715 0.408
Tl 0.274 0.872 0.911
Tl 0.773 0.213 0.412
Tl 0.728 0.631 0.090
Tl 0.230 0.278 0.591
P 0.325 0.596 0.316
P 0.169 0.912 0.182
P 0.672 0.902 0.685
P 0.825 0.584 0.821
P 0.313 0.089 0.323
P 0.179 0.409 0.183
P 0.686 0.409 0.679
P 0.825 0.089 0.818
O 0.854 0.516 0.718
O 0.654 0.727 0.787
O 0.225 0.621 0.420
O 0.526 0.012 0.325
O 0.956 0.834 0.186
O 0.268 0.043 0.079
O 0.770 0.877 0.582
O 0.472 0.484 0.678
O 0.038 0.660 0.822
O 0.720 0.452 0.922
O 0.145 0.983 0.284
O 0.344 0.771 0.215
O 0.845 0.010 0.719
O 0.657 0.234 0.779
O 0.202 0.115 0.424
O 0.541 0.525 0.311
O 0.963 0.335 0.185
O 0.287 0.533 0.080
O 0.797 0.383 0.577
O 0.457 0.974 0.691
O 0.041 0.164 0.813
O 0.720 0.967 0.922
O 0.155 0.486 0.282
O 0.345 0.263 0.222
Rb has 7 O at 2.86–3.12 Å; Tl has 7 O at 2.78–3.22 Å; P has 4 O at 1.48–1.61 Å.

The lowest states of the two searches for K3TlP4O12, in the potential:
group  atoms  Å³/atom  meV/atom
P-1       40    15.03       0.0
P-1       40    15.03       0.4
P-1       40    15.04       0.5
P-1       40    15.05       0.5
P-1       40    15.05       0.6
P-1       40    15.06       0.6
P-1       40    15.05       1.2
P-1       40    15.05       1.2
P21       40    15.07       1.2
P1        40    15.06       1.3
P1        40    15.06       1.3
P1        40    15.05       1.3

The lowest of them:
P-1; a 4.141, b 6.206, c 23.571, α 96.9, β 90.4, γ 90.6
K 2i 0.136 0.219 0.454
K 2i 0.639 0.279 0.300
K 2i 0.350 0.717 0.208
Tl 2i 0.843 0.774 0.047
P 2i 0.484 0.678 0.414
P 2i 0.984 0.819 0.340
P 2i 0.505 0.319 0.095
P 2i 0.006 0.173 0.168
O 2i 0.638 0.464 0.415
O 2i 0.143 0.034 0.340
O 2i 0.353 0.535 0.095
O 2i 0.847 0.958 0.167
O 2i 0.327 0.788 0.465
O 2i 0.821 0.710 0.289
O 2i 0.660 0.213 0.043
O 2i 0.168 0.280 0.220
O 2i 0.756 0.348 0.148
O 2i 0.252 0.145 0.115
O 2i 0.235 0.646 0.360
O 2i 0.739 0.851 0.394
K has 7 O at 2.71–3.06 Å; Tl has 7 O at 2.84–3.12 Å; P has 4 O at 1.48–1.61 Å.

The lowest of them:
P1; a 6.381, b 8.407, c 12.783, α 70.8, β 83.8, γ 90.0
Rb 0.975 0.550 0.789
Rb 0.030 0.643 0.107
Rb 0.470 0.410 0.293
Rb 0.972 0.049 0.791
Rb 0.528 0.999 0.609
Rb 0.473 0.912 0.288
Tl 0.524 0.497 0.606
Tl 0.024 0.148 0.107
P 0.928 0.687 0.381
P 0.426 0.180 0.882
P 0.063 0.365 0.523
P 0.572 0.861 0.021
P 0.928 0.190 0.378
P 0.434 0.685 0.877
P 0.072 0.871 0.519
P 0.567 0.363 0.020
O 0.402 0.510 0.980
O 0.272 0.288 0.526
O 0.594 0.288 0.919
O 0.527 0.154 0.779
O 0.032 0.811 0.278
O 0.717 0.611 0.383
O 0.094 0.541 0.421
O 0.215 0.255 0.884
O 0.898 0.260 0.482
O 0.781 0.937 0.022
O 0.469 0.731 0.123
O 0.953 0.391 0.624
O 0.403 0.005 0.984
O 0.282 0.796 0.518
O 0.600 0.790 0.918
O 0.542 0.659 0.776
O 0.033 0.322 0.277
O 0.719 0.115 0.376
O 0.097 0.046 0.415
O 0.225 0.762 0.875
O 0.903 0.764 0.482
O 0.777 0.436 0.022
O 0.458 0.237 0.122
O 0.970 0.898 0.621
Rb has 7 O at 2.86–3.20 Å; Tl has 7 O at 2.83–3.20 Å; P has 4 O at 1.48–1.61 Å.

The lowest states of the two searches for K3RbP4O12, in the potential:
group  atoms  Å³/atom  meV/atom
P-1       40    15.05       0.0
P-1       40    15.05       0.0
P-1       40    15.05       0.1
P-1       40    15.06       0.3
P-1       40    15.06       0.3
P-1       40    15.06       0.7
P1        40    15.06       0.7
P1        40    15.06       0.7
P21       40    15.06       0.7
P1        40    15.06       0.8
P1        20    15.07       0.8
P21       40    15.07       0.9

The lowest of them:
P-1; a 4.135, b 6.244, c 23.479, α 96.7, β 90.2, γ 90.5
K 2i 0.147 0.779 0.792
K 2i 0.362 0.281 0.546
K 2i 0.859 0.219 0.700
Rb 2i 0.640 0.722 0.953
P 2i 0.515 0.680 0.660
P 2i 0.015 0.820 0.586
P 2i 0.491 0.320 0.833
P 2i 0.994 0.177 0.906
O 2i 0.246 0.352 0.886
O 2i 0.742 0.149 0.853
O 2i 0.357 0.466 0.661
O 2i 0.678 0.789 0.712
O 2i 0.173 0.712 0.535
O 2i 0.861 0.034 0.585
O 2i 0.649 0.533 0.831
O 2i 0.327 0.210 0.781
O 2i 0.839 0.279 0.959
O 2i 0.150 0.964 0.906
O 2i 0.760 0.648 0.606
O 2i 0.263 0.852 0.640
Rb has 7 O at 2.84–3.08 Å; K has 7 O at 2.71–3.08 Å; P has 4 O at 1.48–1.62 Å.

The lowest states of the two searches for KRb3P4O12, in the potential:
group  atoms  Å³/atom  meV/atom
P-1       40    15.76       0.0
P-1       40    15.76       0.0
P-1       40    15.76       0.0
P-1       40    15.76       0.2
P-1       40    15.77       0.2
Pc        40    15.76       0.4
P1        40    15.76       0.4
Pc        40    15.77       0.5
P1        40    15.77       0.6
P1        40    15.77       0.7
P-1       40    15.78       0.7
P1        20    15.78       0.8

The lowest of them:
P-1; a 6.361, b 8.356, c 11.931, α 90.3, β 96.4, γ 90.6
K 2i 0.219 0.930 0.407
Rb 2i 0.275 0.681 0.094
Rb 2i 0.719 0.817 0.908
Rb 2i 0.776 0.574 0.591
P 2i 0.814 0.502 0.183
P 2i 0.683 0.759 0.326
P 2i 0.174 0.996 0.819
P 2i 0.321 0.751 0.674
O 2i 0.036 0.929 0.181
O 2i 0.471 0.686 0.331
O 2i 0.977 0.573 0.821
O 2i 0.528 0.834 0.674
O 2i 0.707 0.579 0.081
O 2i 0.796 0.841 0.425
O 2i 0.276 0.919 0.923
O 2i 0.218 0.673 0.570
O 2i 0.148 0.870 0.716
O 2i 0.354 0.624 0.776
O 2i 0.845 0.628 0.287
O 2i 0.656 0.878 0.219
Rb has 7 O at 2.81–3.18 Å; K has 7 O at 2.77–3.12 Å; P has 4 O at 1.48–1.62 Å.
